# A shear to the peak of the stress for S1: MnAsTe4F

Its self-consistent runs, the preliminary ones and those for corrections included. Energies and band edges depend on the cutoff and k-points, and different programs and functionals share no zero
| Program | Functional | Cutoff (eV) | Cell | Å³/atom | k-points | Energy (eV) | Pressure (GPa) | Largest force (eV/Å) |
| --- | --- | --- | --- | --- | --- | --- | --- | --- |
| Our DFT code | r2scan+rvv10 (spin) | 500 | Mn4As4Te16F4 | 26.613 | 31 | −150194.77337 | −0.187 | 0.0012 |
| Our DFT code | r2scan+rvv10 (spin) | 500 | Mn4As4Te16F4 | 26.880 | 31 | −150194.73610 | −0.605 | 0.0016 |
| Our DFT code | r2scan+rvv10 (spin) | 500 | Mn4As4Te16F4 | 26.880 | 50 | −150194.73033 | −0.596 | 0.0020 |
| Our DFT code | r2scan+rvv10 (spin) | 500 | Mn4As4Te16F4 | 26.880 | 31 | −150194.75543 | −0.455 | 0.0020 |
| Our DFT code | r2scan+rvv10 (spin) | 500 | Mn4As4Te16F4 | 26.880 | 31 | −150194.76148 | −0.379 | 0.0020 |
| Our DFT code | r2scan+rvv10 (spin) | 500 | Mn4As4Te16F4 | 26.613 | 31 | −150194.76790 | −0.175 | 0.0018 |
| Our DFT code | r2scan+rvv10 (spin) | 500 | Mn4As4Te16F4 | 26.613 | 31 | −150194.76846 | −0.170 | 0.0018 |
| Our DFT code | r2scan+rvv10 (spin) | 500 | Mn4As4Te16F4 | 26.468 | 31 | −150194.77657 | 0.015 | 0.0018 |
| Our DFT code | r2scan+rvv10 (spin) | 500 | Mn4As4Te16F4 | 26.477 | 31 | −150194.77660 | −0.001 | 0.0021 |
| Our DFT code | r2scan+rvv10 (spin) | 500 | Mn4As4Te16F4 | 26.069 | 31 | −150194.67322 | 0.656 | 0.0005 |
| Our DFT code | r2scan+rvv10 (spin) | 500 | Mn4As4Te16F4 | 26.588 | 31 | −150194.70694 | −0.057 | 0.0015 |
| Our DFT code | r2scan+rvv10 (spin) | 500 | Mn4As4Te16F4 | 26.538 | 31 | −150194.70788 | −0.003 | 0.0007 |
| Our DFT code | r2scan+rvv10 (spin) | 500 | Mn4As4Te16F4 | 26.534 | 31 | −150194.70789 | 0.001 | 0.0010 |
| Our DFT code | r2scan+rvv10 (spin) | 500 | Mn4As4Te16F4 | 26.609 | 31 | −150194.50347 | 0.082 | 0.0011 |
| Our DFT code | r2scan+rvv10 (spin) | 500 | Mn4As4Te16F4 | 26.706 | 31 | −150194.50561 | 0.011 | 0.0011 |
| Our DFT code | r2scan+rvv10 (spin) | 500 | Mn4As4Te16F4 | 26.720 | 31 | −150194.50569 | −0.003 | 0.0021 |
| Our DFT code | r2scan+rvv10 (spin) | 500 | Mn4As4Te16F4 | 26.907 | 31 | −150194.21578 | 0.085 | 0.0012 |
| Our DFT code | r2scan+rvv10 (spin) | 500 | Mn4As4Te16F4 | 27.030 | 31 | −150194.22366 | 0.009 | 0.0007 |
| Our DFT code | r2scan+rvv10 (spin) | 500 | Mn4As4Te16F4 | 27.076 | 31 | −150194.22491 | −0.007 | 0.0011 |
| Our DFT code | r2scan+rvv10 (spin) | 500 | Mn4As4Te16F4 | 27.078 | 31 | −150194.22484 | −0.002 | 0.0008 |
| Our DFT code | r2scan+rvv10 (spin) | 500 | Mn4As4Te16F4 | 27.435 | 31 | −150194.09889 | −0.071 | 0.0012 |
| Our DFT code | r2scan+rvv10 (spin) | 500 | Mn4As4Te16F4 | 27.503 | 31 | −150194.19659 | −0.128 | 0.0013 |
| Our DFT code | r2scan+rvv10 (spin) | 500 | Mn4As4Te16F4 | 27.478 | 31 | −150194.29429 | −0.159 | 0.0015 |
| Our DFT code | r2scan+rvv10 (spin) | 500 | Mn4As4Te16F4 | 27.351 | 31 | −150194.36561 | −0.102 | 0.0015 |
| Our DFT code | r2scan+rvv10 (spin) | 500 | Mn4As4Te16F4 | 27.201 | 31 | −150194.40366 | 0.002 | 0.0007 |
| Our DFT code | r2scan+rvv10 (spin) | 500 | Mn4As4Te16F4 | 27.163 | 31 | −150194.40821 | 0.033 | 0.0012 |
| Our DFT code | r2scan+rvv10 (spin) | 500 | Mn4As4Te16F4 | 27.194 | 31 | −150194.40834 | 0.008 | 0.0017 |
| Our DFT code | r2scan+rvv10 (spin) | 500 | Mn4As4Te16F4 | 27.208 | 31 | −150194.40838 | −0.002 | 0.0017 |
| Our DFT code | r2scan+rvv10 (spin) | 500 | Mn4As4Te16F4 | 26.900 | 31 | −150194.36703 | −0.006 | 0.0010 |
| Our DFT code | r2scan+rvv10 (spin) | 500 | Mn4As4Te16F4 | 26.883 | 31 | −150194.36831 | −0.002 | 0.0019 |
| Our DFT code | r2scan+rvv10 (spin) | 500 | Mn4As4Te16F4 | 26.876 | 31 | −150194.36861 | −0.003 | 0.0009 |
| Our DFT code | r2scan+rvv10 (spin) | 500 | Mn4As4Te16F4 | 27.257 | 31 | −150194.11758 | −0.017 | 0.0014 |
| Our DFT code | r2scan+rvv10 (spin) | 500 | Mn4As4Te16F4 | 27.333 | 31 | −150194.17607 | −0.017 | 0.0009 |
| Our DFT code | r2scan+rvv10 (spin) | 500 | Mn4As4Te16F4 | 27.408 | 31 | −150194.23680 | −0.048 | 0.0016 |
| Our DFT code | r2scan+rvv10 (spin) | 500 | Mn4As4Te16F4 | 27.444 | 31 | −150194.29548 | −0.083 | 0.0013 |
| Our DFT code | r2scan+rvv10 (spin) | 500 | Mn4As4Te16F4 | 27.401 | 31 | −150194.34124 | −0.072 | 0.0014 |
| Our DFT code | r2scan+rvv10 (spin) | 500 | Mn4As4Te16F4 | 27.289 | 31 | −150194.36376 | −0.005 | 0.0017 |
| Our DFT code | r2scan+rvv10 (spin) | 500 | Mn4As4Te16F4 | 27.263 | 31 | −150194.36349 | 0.001 | 0.0012 |
| Our DFT code | r2scan+rvv10 (spin) | 500 | Mn4As4Te16F4 | 27.262 | 31 | −150194.36324 | −0.003 | 0.0017 |
| Our DFT code | r2scan+rvv10 (spin) | 500 | Mn4As4Te16F4 | 27.258 | 31 | −150194.36322 | −0.001 | 0.0014 |
| Our DFT code | r2scan+rvv10 (spin) | 500 | Mn4As4Te16F4 | 26.798 | 31 | −150194.43922 | −0.007 | 0.0006 |
| Our DFT code | r2scan+rvv10 (spin) | 500 | Mn4As4Te16F4 | 26.978 | 31 | −150194.29540 | −0.001 | 0.0008 |
| Our DFT code | r2scan+rvv10 (spin) | 500 | Mn4As4Te16F4 | 26.962 | 31 | −150194.29604 | 0.004 | 0.0015 |
